# Local structure and the atoms' vibrations: NaB4SbF16, polymorph F2

The nominal charges in NaB4SbF16 are Na +1, B +3, Sb +3 and F -1.

Local structure and the atoms' vibrations of polymorph F2: near contacts, from the learned potential's harmonic phonons
Polymorph F2's values are those of ordering F2-1 (P1, 44 atoms) alone. It stands for 100% of the weight at 300 K, which is its own and that of any other orderings that weren't calculated and are assigned to it. It is periodic, so disorder among the sites isn't included.
| Pair | Contacts in the primitive cell | Mean length (Å) | Static variance (Å²) | Thermal σ² at 20 K (Å²) | At 300 K | Range of lengths (Å) | Range of σ² at 300 K |
| --- | --- | --- | --- | --- | --- | --- | --- |
| B–F | 30 | 1.385 | 0.0047 | 0.0024 | 0.0027 | 1.309 to 1.558 | 0.0018 to 0.0059 |
| Na–F | 16 | 2.397 | 0.0095 | 0.0081 | 0.0273 | 2.282 to 2.628 | 0.0175 to 0.0558 |
| Sb–F from 1.89 Å | 4 | 1.905 | 0.0002 | 0.0017 | 0.0020 | 1.889 to 1.922 | 0.0019 to 0.0022 |
| Sb–F from 2.21 Å | 4 | 2.273 | 0.0026 | 0.0039 | 0.0123 | 2.212 to 2.343 | 0.0096 to 0.0161 |

The atoms' vibrations in F2, where β is the reduced partition function ratio for a nominal isotope one unit heavier than the element's mean mass
| Element | Kinetic energy at 300 K (meV) | Mean force constant (N/m) | 1000 ln β per mass unit at 300 K | At 600 K |
| --- | --- | --- | --- | --- |
| B | 91.59 | 656 | 172.98 | 55.32 |
| F | 51.73 | 240 | 25.05 | 7.21 |
| Na | 41.05 | 42 | 3.66 | 0.93 |
| Sb | 41.93 | 338 | 0.99 | 0.27 |

Limits and warnings
The motion is harmonic, so the peaks are symmetric. These values have no error bar of their own.
With the force constants interpolated between the supercell's own wave vectors, F2 has imaginary modes down to 0.40i THz, which are left out of any sum that meets them. At q = (1/21, −2/21, 1/7) in the conventional cell's reciprocal axes, interpolation gives 0.40i THz, and a supercell that holds that wave vector gives 0.31 THz. So that mode is an artefact of the interpolation. False softness tends to overstate the atoms' thermal motion, and makes other values that hang on the lowest modes less sure.
In F2 53% of the rms force at 300 K isn't harmonic, so its values at that temperature and above are rough.
No separate long-range electric term is added to the phonons, so the splitting of longitudinal from transverse optical modes is missing at Γ and rough near it.
Neutrons are strongly absorbed by natural B, and that absorption is left out.

Wall time and hardware
The phonons, the pair distributions and the neutron spectra together, in the learned potential, for F2 (44 atoms in the cell): 61 s on one H100 and 20 CPU cores, both shared with up to five other calculations.
